# Thermal expansion and heat capacity: Th4Sc2Pd2O13, polymorph S3

The nominal charges in Th4Sc2Pd2O13 are Th +4, Sc +3, Pd +2 and O -2.

Thermal expansion and heat capacity of polymorph S3, from harmonic phonons in PET-OMat
| At 300 K | Value | Error bar | The bar covers |
| --- | --- | --- | --- |
| Volume expansion, first order (10⁻⁶/K) | 24.8 | ±0.7 | supercell, mesh and strain; the two theories |
| Volume expansion, quasi-harmonic over volume (10⁻⁶/K) | 25.5 | ±0.7 | the two theories; the fit's range |
| Grüneisen parameter, αBV/Cv | 1.49 | ±0.04 | supercell, mesh and strain; the two theories |
| Cp (J/(K mol of atoms)) | 20.58 | ±0.01 | supercell, mesh and strain; the expansion's bar |
| Vibrational entropy (J/(K mol of atoms)) | 22.19 | ±0.04 | supercell, mesh and strain |
| Static bulk modulus (GPa) | 143.8 | ±0.1 | supercell, mesh and strain |
| Bulk modulus, quasi-harmonic over volume (GPa) | 135.5 | ±0.6 | the fit's range |
| Cp (J/(g K)) | 0.300 | ±0.001 | supercell, mesh and strain; the expansion's bar |
| Debye temperature of the hot limit, from the mean square frequency (K) | 644 | not calculated | nothing |

Linear expansion of S3 at 300 K, to first order (10⁻⁶/K)
| Run | Along a | Along b | Along c | Least principal value | Middle | Greatest |
| --- | --- | --- | --- | --- | --- | --- |
| Main | 9.2 | 9.0 | 6.9 | 6.6 | 8.4 | 9.9 |
| Repeated with other settings | 8.9 | 8.9 | 7.2 | 7.1 | 8.0 | 9.9 |

Against temperature
| T (K) | Volume expansion, first order (10⁻⁶/K) | Volume expansion, quasi-harmonic over volume (10⁻⁶/K) | Cp, first order (J/(g K)) | Bulk modulus, quasi-harmonic over volume (GPa) |
| --- | --- | --- | --- | --- |
| 100 | 11.1 | 11.0 | 0.131 | 139.7 |
| 200 | 20.5 | 20.7 | 0.245 | 137.8 |
| 300 | 24.8 | 25.5 | 0.300 | 135.5 |
| 400 | 26.9 | 28.0 | 0.328 | 133.1 |
| 600 | 28.5 | 30.9 | 0.353 | 128.2 |
| 900 | 29.4 | 33.8 | 0.369 | 120.6 |

Sources of the error bar on the first-order volume expansion of S3, added in quadrature
| Source | Arithmetic | Change (10⁻⁶/K) |
| --- | --- | --- |
| supercell, mesh and strain | 25.01 − 24.83 | 0.18 |
| the two theories | 25.49 − 24.83 | 0.66 |

Limits and warnings
No bar covers anharmonicity beyond the quasi-harmonic level or the functional's error.
No separate long-range electric term is added to the phonons, so the splitting of longitudinal from transverse optical modes is missing at Γ and rough near it.
Values above room temperature assume that the phase survives.

Potential
The potential here is PET-OMat (pet-omat-s v1.0.0), an open one that learned PBE and covers these elements. It has no spin–orbit coupling, and no bar covers that. Th is given a mass of 232.04, and the heat and damage of radioactive decay are left out.

Wall time and hardware
The relaxation and the phonons at rest, under strain and at each volume, with their tests, in PET-OMat, for S3 (42 atoms in the cell): 1,343 s on 60 CPU cores, of which the potential used 32.
